# A search for the first reaction for S5: MgAlAt5

Its self-consistent runs, the preliminary ones and those for corrections included. Energies and band edges depend on the cutoff and k-points, and different programs and functionals share no zero
| Program | Functional | Cutoff (eV) | Cell | Å³/atom | k-points | Energy (eV) | Pressure (GPa) | Largest force (eV/Å) |
| --- | --- | --- | --- | --- | --- | --- | --- | --- |
| VASP | r2scan+rvv10 (spin) | 500 | Mg1At2 | 39.475 | 12 | −125.32562 |  | 0.1797 |
| VASP | r2scan+rvv10 | 600 | Mg1At2 | 37.352 | 7 | −125.35246 | 0.014 | 0.0032 |
| VASP | r2scan+rvv10 | 600 | Mg1At2 | 37.352 | 31 | −125.35911 | −0.009 | 0.0014 |
| VASP | r2scan+rvv10 (spin) | 500 | Mg2Al4At16 | 46.344 | 4 | −995.69865 |  | 0.2556 |
| VASP | r2scan+rvv10 | 600 | Mg2Al4At16 | 42.447 | 3 | −995.94344 | −0.004 | 0.0314 |
| VASP | r2scan+rvv10 | 600 | Mg2Al4At16 | 42.228 | 3 | −995.88819 | 0.046 | 0.0269 |
| VASP | r2scan+rvv10 | 600 | Mg2Al4At16 | 42.228 | 9 | −996.05819 | 0.062 | 0.0402 |
| VASP | r2scan+rvv10 (spin) | 500 | Mg1At2 | 39.532 | 8 | −125.32831 |  | 0.1940 |
| VASP | r2scan+rvv10 | 600 | Mg1At2 | 38.584 | 8 | −125.30345 | 0.011 | 0.0401 |
| VASP | r2scan+rvv10 | 600 | Mg1At2 | 38.584 | 28 | −125.35005 | −0.210 | 0.0648 |
| VASP | r2scan+rvv10 (spin) | 500 | Al1Cu19 | 11.595 | 6 | −207.71650 |  | 0.0703 |
| VASP | r2scan+rvv10 | 600 | Al1Cu19 | 11.407 | 10 | −207.83813 | 0.179 | 0.0022 |
| VASP | r2scan+rvv10 (spin) | 500 | Al1Cu19 | 11.407 | 20 | −208.02573 |  | 0.0269 |
| VASP | r2scan+rvv10 | 500 | Al1Cu19 | 11.407 | 20 | −208.02580 |  | 0.0257 |
| VASP | r2scan+rvv10 | 600 | Al1Cu19 | 11.407 | 40 | −207.76407 | 0.034 | 0.0252 |
| VASP | r2scan+rvv10 | 600 | Al1Cu19 | 11.414 | 40 | −207.84507 | 0.084 | 0.0012 |
| VASP | r2scan+rvv10 (spin) | 500 | Al2Cu2At8 | 40.839 | 6 | −512.23993 |  | 0.2568 |
| VASP | r2scan+rvv10 | 600 | Al2Cu2At8 | 39.459 | 4 | −512.14836 | 0.007 | 0.0374 |
| VASP | r2scan+rvv10 | 600 | Al2Cu2At8 | 39.459 | 12 | −512.34573 | −0.140 | 0.0863 |
| VASP | r2scan+rvv10 (spin) | 500 | Cu4At4 | 33.621 | 8 | −279.14670 |  | 0.1447 |
| VASP | r2scan+rvv10 | 600 | Cu4At4 | 31.639 | 8 | −279.20368 | −0.267 | 0.0623 |
| VASP | r2scan+rvv10 | 600 | Cu4At4 | 31.634 | 8 | −279.20467 | −0.088 | 0.0368 |
| VASP | r2scan+rvv10 | 600 | Cu4At4 | 31.634 | 21 | −279.21179 | −0.111 | 0.0374 |
| VASP | r2scan+rvv10 | 600 | Cu4At4 | 31.634 | 15 | −279.21118 | −0.115 | 0.0354 |
| VASP | r2scan+rvv10 (spin) | 500 | Al16Cu36 | 12.352 | 4 | −498.31133 |  | 0.1108 |
| VASP | r2scan+rvv10 | 600 | Al16Cu36 | 12.197 | 4 | −498.08246 | 0.105 | 0.0159 |
| VASP | r2scan+rvv10 (spin) | 500 | Al16Cu36 | 12.197 | 8 | −498.57282 |  | 0.0514 |
| VASP | r2scan+rvv10 | 500 | Al16Cu36 | 12.197 | 8 | −498.57289 |  | 0.0473 |
| VASP | r2scan+rvv10 | 600 | Al16Cu36 | 12.197 | 10 | −498.21546 | −0.324 | 0.0398 |
| VASP | r2scan+rvv10 (spin) | 500 | Al4At16Cu2 | 44.245 | 5 | −1002.60098 |  | 0.3832 |
| VASP | r2scan+rvv10 (spin) | 600 | Al4At16Cu2 | 41.485 | 5 | −1002.97473 | −0.011 | 0.0199 |
| VASP | r2scan+rvv10 (spin) | 600 | Al4At16Cu2 | 41.333 | 5 | −1002.97482 | 0.015 | 0.0301 |
| VASP | r2scan+rvv10 (spin) | 600 | Al4At16Cu2 | 41.333 | 16 | −1002.98411 | 0.075 | 0.0313 |
| VASP | r2scan+rvv10 | 500 | Al4At16Cu2 | 41.333 | 6 | −1002.70119 |  | 0.0482 |
| VASP | r2scan+rvv10 (spin) | 500 | Al4At16Cu2 | 41.333 | 6 | −1002.97289 |  | 0.0268 |
| VASP | r2scan+rvv10 (spin) | 500 | Al4At16Cu2 | 41.333 | 6 | −1002.97018 |  | 0.0275 |
| VASP | r2scan+rvv10 (spin) | 600 | Al4At16Cu2 | 41.333 | 12 | −1002.98342 | 0.075 | 0.0313 |
| VASP | r2scan+rvv10 (spin) | 500 | Al6Cu20 | 12.003 | 6 | −256.21153 |  | 0.1101 |
| VASP | r2scan+rvv10 | 600 | Al6Cu20 | 11.855 | 9 | −255.78530 | 0.066 | 0.0031 |
| VASP | r2scan+rvv10 (spin) | 500 | Al6Cu20 | 11.855 | 20 | −256.02160 |  | 0.0245 |
| VASP | r2scan+rvv10 | 500 | Al6Cu20 | 11.855 | 20 | −256.02160 |  | 0.0233 |
| VASP | r2scan+rvv10 | 600 | Al6Cu20 | 11.855 | 30 | −255.81737 | −0.132 | 0.0287 |
| VASP | r2scan+rvv10 (spin) | 500 | Al4Cu4At16 | 41.886 | 4 | −1024.20654 |  | 0.3257 |
| VASP | r2scan+rvv10 | 600 | Al4Cu4At16 | 39.541 | 3 | −1024.39196 | 0.022 | 0.0654 |
| VASP | r2scan+rvv10 | 600 | Al4Cu4At16 | 39.187 | 3 | −1024.40923 | −0.010 | 0.0305 |
| VASP | r2scan+rvv10 | 600 | Al4Cu4At16 | 39.187 | 10 | −1024.63961 | −0.089 | 0.0408 |
| VASP | r2scan+rvv10 (spin) | 500 | Al1Cu15 | 11.640 | 9 | −165.58173 |  | 0.0474 |
| VASP | r2scan+rvv10 | 600 | Al1Cu15 | 11.456 | 10 | −165.48363 | −0.064 | 0.0085 |
| VASP | r2scan+rvv10 (spin) | 500 | Al1Cu15 | 11.456 | 30 | −165.77097 |  | 0.0447 |
| VASP | r2scan+rvv10 | 500 | Al1Cu15 | 11.456 | 30 | −165.77099 |  | 0.0444 |
| VASP | r2scan+rvv10 | 600 | Al1Cu15 | 11.456 | 40 | −165.67534 | −0.909 | 0.0324 |
| VASP | r2scan+rvv10 (spin) | 500 | Al1Cu1At4 | 40.590 | 6 | −256.14778 |  | 0.1857 |
| VASP | r2scan+rvv10 | 600 | Al1Cu1At4 | 39.711 | 5 | −256.08887 | −0.031 | 0.0308 |
| VASP | r2scan+rvv10 | 600 | Al1Cu1At4 | 39.711 | 21 | −256.17999 | −0.268 | 0.0473 |
